# Phonons of F1-1 in DFT: Na9CaCu9Hg6Pd2Br36

Calculated with VASP (r²SCAN+rVV10) and phonopy.

## The displacements

| Run | Atom | Displacement (Å) | Energy above the undisplaced cell (meV) | Restoring force over displacement (eV/Å²) | Electronic steps |
| --- | --- | --- | --- | --- | --- |
| 1 | Na 1 | 0.0200 0.0000 0.0001 | 0.56 | 2.413 | 17 |
| 2 | Na 1 | −0.0069 0.0188 0.0000 | 0.61 | 1.718 | 17 |
| 3 | Na 1 | −0.0053 −0.0079 0.0176 | 0.45 | 1.958 | 15 |
| 4 | Na 2 | 0.0200 0.0000 0.0001 | 0.33 | 1.267 | 15 |
| 5 | Na 2 | −0.0069 0.0188 0.0000 | 0.36 | 1.572 | 17 |
| 6 | Na 2 | −0.0053 −0.0079 0.0176 | 0.38 | 1.987 | 17 |
| 7 | Na 3 | 0.0200 0.0000 0.0001 | 0.43 | 2.401 | 17 |
| 8 | Na 3 | −0.0069 0.0188 0.0000 | 0.51 | 2.399 | 15 |
| 9 | Na 3 | −0.0053 −0.0079 0.0176 | 0.50 | 2.612 | 17 |
| 10 | Na 4 | 0.0200 0.0000 0.0001 | 0.43 | 1.736 | 15 |
| 11 | Na 4 | −0.0069 0.0188 0.0000 | 0.32 | 2.421 | 17 |
| 12 | Na 4 | −0.0053 −0.0079 0.0176 | 0.46 | 2.818 | 16 |
| 13 | Na 5 | 0.0200 0.0000 0.0001 | 0.45 | 2.244 | 17 |
| 14 | Na 5 | −0.0069 0.0188 0.0000 | 0.44 | 1.501 | 17 |
| 15 | Na 5 | −0.0053 −0.0079 0.0176 | 0.35 | 1.847 | 17 |
| 16 | Na 6 | 0.0200 0.0000 0.0001 | 0.49 | 2.133 | 14 |
| 17 | Na 6 | −0.0069 0.0188 0.0000 | 0.44 | 1.324 | 17 |
| 18 | Na 6 | −0.0053 −0.0079 0.0176 | 0.35 | 1.320 | 17 |
| 19 | Na 7 | 0.0200 0.0000 0.0001 | 0.47 | 2.711 | 17 |
| 20 | Na 7 | −0.0069 0.0188 0.0000 | 0.46 | 2.356 | 17 |
| 21 | Na 7 | −0.0053 −0.0079 0.0176 | 0.46 | 2.213 | 17 |
| 22 | Na 8 | 0.0200 0.0000 0.0001 | 0.57 | 2.631 | 17 |
| 23 | Na 8 | −0.0069 0.0188 0.0000 | 0.32 | 1.467 | 17 |
| 24 | Na 8 | −0.0053 −0.0079 0.0176 | 0.34 | 1.659 | 17 |
| 25 | Na 9 | 0.0200 0.0000 0.0001 | 0.36 | 2.290 | 15 |
| 26 | Na 9 | −0.0069 0.0188 0.0000 | 0.59 | 2.183 | 17 |
| 27 | Na 9 | −0.0053 −0.0079 0.0176 | 0.48 | 1.789 | 17 |
| 28 | Ca 10 | 0.0200 0.0000 0.0001 | 1.04 | 4.984 | 17 |
| 29 | Ca 10 | −0.0069 0.0188 0.0000 | 1.06 | 5.241 | 17 |
| 30 | Ca 10 | −0.0053 −0.0079 0.0176 | 0.91 | 5.061 | 17 |
| 31 | Cu 11 | 0.0200 0.0000 0.0001 | 0.84 | 3.661 | 16 |
| 32 | Cu 11 | −0.0069 0.0188 0.0000 | 0.65 | 3.704 | 17 |
| 33 | Cu 11 | −0.0053 −0.0079 0.0176 | 0.37 | 2.215 | 17 |
| 34 | Cu 12 | 0.0200 0.0000 0.0001 | 0.66 | 2.841 | 16 |
| 35 | Cu 12 | −0.0069 0.0188 0.0000 | 0.99 | 5.092 | 17 |
| 36 | Cu 12 | −0.0053 −0.0079 0.0176 | 0.42 | 1.950 | 17 |
| 38 | Cu 13 | −0.0069 0.0188 0.0000 | 1.06 | 4.983 | 17 |
| 39 | Cu 13 | −0.0053 −0.0079 0.0176 | 0.72 | 4.033 | 17 |
| 40 | Cu 14 | 0.0200 0.0000 0.0001 | 0.35 | 2.144 | 17 |
| 41 | Cu 14 | −0.0069 0.0188 0.0000 | 0.51 | 2.873 | 14 |
| 42 | Cu 14 | −0.0053 −0.0079 0.0176 | 0.43 | 1.639 | 17 |
| 43 | Cu 15 | 0.0200 0.0000 0.0001 | 0.42 | 2.428 | 17 |
| 44 | Cu 15 | −0.0069 0.0188 0.0000 | 0.44 | 2.113 | 17 |
| 45 | Cu 15 | −0.0053 −0.0079 0.0176 | 0.90 | 4.569 | 17 |
| 46 | Cu 16 | 0.0200 0.0000 0.0001 | 0.64 | 3.424 | 17 |
| 47 | Cu 16 | −0.0069 0.0188 0.0000 | 1.19 | 5.463 | 17 |
| 48 | Cu 16 | −0.0053 −0.0079 0.0176 | 0.16 | 0.837 | 15 |
| 49 | Cu 17 | 0.0200 0.0000 0.0001 | 0.62 | 3.352 | 17 |
| 50 | Cu 17 | −0.0069 0.0188 0.0000 | 0.49 | 3.405 | 16 |
| 51 | Cu 17 | −0.0053 −0.0079 0.0176 | 0.71 | 3.923 | 17 |
| 52 | Cu 18 | 0.0200 0.0000 0.0001 | 1.08 | 3.816 | 14 |
| 53 | Cu 18 | −0.0069 0.0188 0.0000 | 0.60 | 2.648 | 17 |
| 54 | Cu 18 | −0.0053 −0.0079 0.0176 | 0.31 | 3.925 | 17 |
| 55 | Cu 19 | 0.0200 0.0000 0.0001 | 0.78 | 3.324 | 17 |
| 56 | Cu 19 | −0.0069 0.0188 0.0000 | 0.41 | 2.684 | 14 |
| 57 | Cu 19 | −0.0053 −0.0079 0.0176 | 0.21 | 1.485 | 16 |
| 58 | Br 20 | 0.0200 0.0000 0.0001 | 0.79 | 4.313 | 15 |
| 59 | Br 20 | −0.0069 0.0188 0.0000 | 0.35 | 1.921 | 17 |
| 60 | Br 20 | −0.0053 −0.0079 0.0176 | 0.49 | 3.218 | 17 |
| 61 | Br 21 | 0.0200 0.0000 0.0001 | 1.20 | 6.358 | 17 |
| 62 | Br 21 | −0.0069 0.0188 0.0000 | 0.60 | 2.844 | 17 |
| 63 | Br 21 | −0.0053 −0.0079 0.0176 | 0.86 | 4.162 | 17 |
| 64 | Br 22 | 0.0200 0.0000 0.0001 | 0.52 | 3.056 | 17 |
| 65 | Br 22 | −0.0069 0.0188 0.0000 | 1.20 | 6.131 | 17 |
| 66 | Br 22 | −0.0053 −0.0079 0.0176 | 1.29 | 6.246 | 17 |
| 67 | Br 23 | 0.0200 0.0000 0.0001 | 0.58 | 3.048 | 15 |
| 68 | Br 23 | −0.0069 0.0188 0.0000 | 0.29 | 0.863 | 17 |
| 69 | Br 23 | −0.0053 −0.0079 0.0176 | 1.49 | 6.724 | 17 |
| 70 | Br 24 | 0.0200 0.0000 0.0001 | 1.11 | 6.236 | 17 |
| 71 | Br 24 | −0.0069 0.0188 0.0000 | 0.91 | 4.336 | 17 |
| 72 | Br 24 | −0.0053 −0.0079 0.0176 | 0.85 | 2.669 | 15 |
| 73 | Br 25 | 0.0200 0.0000 0.0001 | 0.99 | 5.578 | 17 |
| 74 | Br 25 | −0.0069 0.0188 0.0000 | 0.32 | 2.325 | 17 |
| 75 | Br 25 | −0.0053 −0.0079 0.0176 | 0.67 | 2.709 | 14 |
| 76 | Br 26 | 0.0200 0.0000 0.0001 | 0.90 | 4.499 | 15 |
| 77 | Br 26 | −0.0069 0.0188 0.0000 | 0.58 | 3.356 | 17 |
| 78 | Br 26 | −0.0053 −0.0079 0.0176 | 1.10 | 5.751 | 17 |
| 79 | Br 27 | 0.0200 0.0000 0.0001 | 0.46 | 1.933 | 15 |
| 80 | Br 27 | −0.0069 0.0188 0.0000 | 0.30 | 0.869 | 15 |
| 81 | Br 27 | −0.0053 −0.0079 0.0176 | 1.56 | 7.692 | 15 |
| 82 | Br 28 | 0.0200 0.0000 0.0001 | 0.88 | 3.985 | 17 |
| 83 | Br 28 | −0.0069 0.0188 0.0000 | 0.88 | 3.944 | 15 |
| 84 | Br 28 | −0.0053 −0.0079 0.0176 | 0.91 | 5.306 | 15 |
| 85 | Br 29 | 0.0200 0.0000 0.0001 | 1.15 | 5.685 | 18 |
| 86 | Br 29 | −0.0069 0.0188 0.0000 | 0.56 | 2.868 | 17 |
| 87 | Br 29 | −0.0053 −0.0079 0.0176 | 0.77 | 3.854 | 17 |
| 88 | Br 30 | 0.0200 0.0000 0.0001 | 0.97 | 4.836 | 14 |
| 89 | Br 30 | −0.0069 0.0188 0.0000 | 1.21 | 6.398 | 17 |
| 90 | Br 30 | −0.0053 −0.0079 0.0176 | 0.75 | 3.896 | 15 |
| 91 | Br 31 | 0.0200 0.0000 0.0001 | 0.54 | 2.770 | 15 |
| 92 | Br 31 | −0.0069 0.0188 0.0000 | 0.30 | 0.704 | 17 |
| 93 | Br 31 | −0.0053 −0.0079 0.0176 | 1.19 | 7.221 | 17 |
| 94 | Br 32 | 0.0200 0.0000 0.0001 | 1.68 | 8.295 | 15 |
| 95 | Br 32 | −0.0069 0.0188 0.0000 | 1.10 | 5.515 | 17 |
| 96 | Br 32 | −0.0053 −0.0079 0.0176 | 0.67 | 3.640 | 17 |
| 97 | Br 33 | 0.0200 0.0000 0.0001 | 0.73 | 3.808 | 17 |
| 98 | Br 33 | −0.0069 0.0188 0.0000 | 0.48 | 3.236 | 17 |
| 99 | Br 33 | −0.0053 −0.0079 0.0176 | 1.22 | 5.196 | 17 |
| 100 | Br 34 | 0.0200 0.0000 0.0001 | 0.58 | 3.430 | 17 |
| 101 | Br 34 | −0.0069 0.0188 0.0000 | −0.15 | 0.729 | 17 |
| 102 | Br 34 | −0.0053 −0.0079 0.0176 | 1.63 | 6.834 | 15 |
| 103 | Br 35 | 0.0200 0.0000 0.0001 | 1.10 | 5.377 | 15 |
| 104 | Br 35 | −0.0069 0.0188 0.0000 | 1.30 | 5.710 | 15 |
| 105 | Br 35 | −0.0053 −0.0079 0.0176 | 0.74 | 2.215 | 17 |
| 106 | Br 36 | 0.0200 0.0000 0.0001 | 1.40 | 6.814 | 17 |
| 107 | Br 36 | −0.0069 0.0188 0.0000 | 1.11 | 5.072 | 17 |
| 108 | Br 36 | −0.0053 −0.0079 0.0176 | 0.71 | 3.760 | 17 |
| 109 | Br 37 | 0.0200 0.0000 0.0001 | 0.73 | 3.677 | 15 |
| 110 | Br 37 | −0.0069 0.0188 0.0000 | 0.48 | 2.668 | 15 |
| 111 | Br 37 | −0.0053 −0.0079 0.0176 | 0.79 | 4.168 | 17 |
| 112 | Br 38 | 0.0200 0.0000 0.0001 | 0.48 | 2.855 | 17 |
| 113 | Br 38 | −0.0069 0.0188 0.0000 | 0.04 | 0.845 | 17 |
| 114 | Br 38 | −0.0053 −0.0079 0.0176 | 1.39 | 6.983 | 15 |
| 115 | Br 39 | 0.0200 0.0000 0.0001 | 1.11 | 4.554 | 17 |
| 116 | Br 39 | −0.0069 0.0188 0.0000 | 1.10 | 6.466 | 17 |
| 117 | Br 39 | −0.0053 −0.0079 0.0176 | 0.59 | 2.239 | 17 |
| 118 | Br 40 | 0.0200 0.0000 0.0001 | 1.58 | 7.071 | 17 |
| 119 | Br 40 | −0.0069 0.0188 0.0000 | 0.41 | 2.095 | 15 |
| 120 | Br 40 | −0.0053 −0.0079 0.0176 | 0.41 | 2.254 | 14 |
| 121 | Br 41 | 0.0200 0.0000 0.0001 | 1.22 | 5.706 | 17 |
| 122 | Br 41 | −0.0069 0.0188 0.0000 | 0.44 | 2.889 | 15 |
| 123 | Br 41 | −0.0053 −0.0079 0.0176 | 0.72 | 3.968 | 17 |
| 124 | Br 42 | 0.0200 0.0000 0.0001 | 0.39 | 2.447 | 17 |
| 125 | Br 42 | −0.0069 0.0188 0.0000 | 0.14 | 0.830 | 17 |
| 126 | Br 42 | −0.0053 −0.0079 0.0176 | 1.50 | 7.978 | 14 |
| 127 | Br 43 | 0.0200 0.0000 0.0001 | 0.66 | 3.928 | 15 |
| 128 | Br 43 | −0.0069 0.0188 0.0000 | 1.58 | 5.517 | 17 |
| 129 | Br 43 | −0.0053 −0.0079 0.0176 | 0.38 | 2.519 | 17 |
| 130 | Br 44 | 0.0200 0.0000 0.0001 | 0.74 | 3.148 | 17 |
| 131 | Br 44 | −0.0069 0.0188 0.0000 | 0.57 | 2.692 | 17 |
| 132 | Br 44 | −0.0053 −0.0079 0.0176 | 0.51 | 2.599 | 17 |
| 133 | Br 45 | 0.0200 0.0000 0.0001 | 1.01 | 4.285 | 15 |
| 134 | Br 45 | −0.0069 0.0188 0.0000 | 0.57 | 3.123 | 17 |
| 135 | Br 45 | −0.0053 −0.0079 0.0176 | 0.54 | 2.621 | 17 |
| 136 | Br 46 | 0.0200 0.0000 0.0001 | 0.44 | 2.216 | 17 |
| 137 | Br 46 | −0.0069 0.0188 0.0000 | 0.51 | 3.431 | 17 |
| 138 | Br 46 | −0.0053 −0.0079 0.0176 | 0.75 | 3.804 | 15 |
| 139 | Br 47 | 0.0200 0.0000 0.0001 | 0.66 | 3.705 | 15 |
| 140 | Br 47 | −0.0069 0.0188 0.0000 | 1.02 | 4.697 | 17 |
| 141 | Br 47 | −0.0053 −0.0079 0.0176 | 0.77 | 3.870 | 17 |
| 142 | Br 48 | 0.0200 0.0000 0.0001 | 0.30 | 1.231 | 17 |
| 143 | Br 48 | −0.0069 0.0188 0.0000 | 0.73 | 3.565 | 15 |
| 144 | Br 48 | −0.0053 −0.0079 0.0176 | 0.66 | 3.291 | 15 |
| 145 | Br 49 | 0.0200 0.0000 0.0001 | 0.74 | 3.583 | 17 |
| 146 | Br 49 | −0.0069 0.0188 0.0000 | 0.63 | 3.353 | 15 |
| 147 | Br 49 | −0.0053 −0.0079 0.0176 | 0.62 | 2.840 | 17 |
| 148 | Br 50 | 0.0200 0.0000 0.0001 | 0.46 | 2.454 | 15 |
| 149 | Br 50 | −0.0069 0.0188 0.0000 | 0.83 | 4.798 | 17 |
| 150 | Br 50 | −0.0053 −0.0079 0.0176 | 0.77 | 4.049 | 17 |
| 151 | Br 51 | 0.0200 0.0000 0.0001 | 0.81 | 4.068 | 17 |
| 152 | Br 51 | −0.0069 0.0188 0.0000 | 0.76 | 3.508 | 14 |
| 153 | Br 51 | −0.0053 −0.0079 0.0176 | 1.05 | 5.819 | 17 |
| 154 | Br 52 | 0.0200 0.0000 0.0001 | 0.24 | 1.149 | 17 |
| 155 | Br 52 | −0.0069 0.0188 0.0000 | 0.75 | 3.532 | 17 |
| 156 | Br 52 | −0.0053 −0.0079 0.0176 | 0.51 | 2.749 | 17 |
| 157 | Br 53 | 0.0200 0.0000 0.0001 | 0.99 | 5.212 | 17 |
| 158 | Br 53 | −0.0069 0.0188 0.0000 | 0.31 | 2.071 | 17 |
| 159 | Br 53 | −0.0053 −0.0079 0.0176 | 0.87 | 4.787 | 15 |
| 160 | Br 54 | 0.0200 0.0000 0.0001 | 0.60 | 3.024 | 17 |
| 161 | Br 54 | −0.0069 0.0188 0.0000 | 0.97 | 3.816 | 14 |
| 162 | Br 54 | −0.0053 −0.0079 0.0176 | 0.85 | 4.645 | 17 |
| 163 | Br 55 | 0.0200 0.0000 0.0001 | 0.99 | 4.991 | 17 |
| 164 | Br 55 | −0.0069 0.0188 0.0000 | 0.98 | 5.900 | 17 |
| 165 | Br 55 | −0.0053 −0.0079 0.0176 | 1.19 | 4.794 | 17 |
| 166 | Pd 56 | 0.0200 0.0000 0.0001 | 2.52 | 12.773 | 17 |
| 167 | Pd 56 | −0.0069 0.0188 0.0000 | 1.50 | 7.181 | 14 |
| 168 | Pd 56 | −0.0053 −0.0079 0.0176 | 2.60 | 13.094 | 17 |
| 169 | Pd 57 | 0.0200 0.0000 0.0001 | 2.48 | 12.404 | 17 |
| 170 | Pd 57 | −0.0069 0.0188 0.0000 | 1.45 | 7.168 | 15 |
| 171 | Pd 57 | −0.0053 −0.0079 0.0176 | 2.58 | 12.943 | 17 |
| 172 | Hg 58 | 0.0200 0.0000 0.0001 | 1.05 | 5.757 | 17 |
| 173 | Hg 58 | −0.0069 0.0188 0.0000 | 0.64 | 2.679 | 17 |
| 174 | Hg 58 | −0.0053 −0.0079 0.0176 | 1.09 | 5.727 | 17 |
| 175 | Hg 59 | 0.0200 0.0000 0.0001 | 2.38 | 11.656 | 17 |
| 176 | Hg 59 | −0.0069 0.0188 0.0000 | 0.30 | 1.255 | 14 |
| 177 | Hg 59 | −0.0053 −0.0079 0.0176 | 0.79 | 4.063 | 15 |
| 178 | Hg 60 | 0.0200 0.0000 0.0001 | 0.44 | 1.787 | 17 |
| 179 | Hg 60 | −0.0069 0.0188 0.0000 | 0.28 | 1.182 | 17 |
| 180 | Hg 60 | −0.0053 −0.0079 0.0176 | 2.26 | 11.461 | 17 |
| 181 | Hg 61 | 0.0200 0.0000 0.0001 | 0.43 | 1.665 | 17 |
| 182 | Hg 61 | −0.0069 0.0188 0.0000 | 0.27 | 1.414 | 17 |
| 183 | Hg 61 | −0.0053 −0.0079 0.0176 | 2.89 | 14.230 | 17 |
| 184 | Hg 62 | 0.0200 0.0000 0.0001 | 0.36 | 1.610 | 17 |
| 185 | Hg 62 | −0.0069 0.0188 0.0000 | 0.44 | 1.942 | 17 |
| 186 | Hg 62 | −0.0053 −0.0079 0.0176 | 2.05 | 10.493 | 17 |
| 187 | Hg 63 | 0.0200 0.0000 0.0001 | 0.96 | 6.211 | 17 |
| 188 | Hg 63 | −0.0069 0.0188 0.0000 | 0.52 | 2.618 | 15 |
| 189 | Hg 63 | −0.0053 −0.0079 0.0176 | 1.46 | 4.487 | 17 |
| 190 | Na 1 | −0.0200 −0.0000 −0.0001 | 0.57 | 2.896 | 17 |
| 191 | Na 1 | 0.0069 −0.0188 −0.0000 | 0.22 | 1.942 | 17 |
| 192 | Na 1 | 0.0053 0.0079 −0.0176 | 0.46 | 1.963 | 18 |
| 193 | Na 2 | −0.0200 −0.0000 −0.0001 | 0.25 | 1.549 | 17 |
| 194 | Na 2 | 0.0069 −0.0188 −0.0000 | 0.46 | 2.225 | 17 |
| 195 | Na 2 | 0.0053 0.0079 −0.0176 | 0.56 | 1.993 | 17 |
| 196 | Na 3 | −0.0200 −0.0000 −0.0001 | 0.63 | 2.770 | 17 |
| 197 | Na 3 | 0.0069 −0.0188 −0.0000 | 0.33 | 1.314 | 17 |
| 198 | Na 3 | 0.0053 0.0079 −0.0176 | 0.60 | 2.269 | 17 |
| 199 | Na 4 | −0.0200 −0.0000 −0.0001 | 0.48 | 2.377 | 17 |
| 200 | Na 4 | 0.0069 −0.0188 −0.0000 | 0.51 | 1.458 | 17 |
| 201 | Na 4 | 0.0053 0.0079 −0.0176 | 0.52 | 1.992 | 16 |
| 202 | Na 5 | −0.0200 −0.0000 −0.0001 | 0.54 | 2.339 | 17 |
| 203 | Na 5 | 0.0069 −0.0188 −0.0000 | 0.34 | 1.925 | 14 |
| 204 | Na 5 | 0.0053 0.0079 −0.0176 | 0.54 | 2.396 | 15 |
| 205 | Na 6 | −0.0200 −0.0000 −0.0001 | 0.35 | 1.618 | 17 |
| 206 | Na 6 | 0.0069 −0.0188 −0.0000 | 0.46 | 2.229 | 17 |
| 207 | Na 6 | 0.0053 0.0079 −0.0176 | 0.34 | 1.379 | 17 |
| 208 | Na 7 | −0.0200 −0.0000 −0.0001 | 0.63 | 2.666 | 17 |
| 209 | Na 7 | 0.0069 −0.0188 −0.0000 | 0.40 | 1.978 | 17 |
| 210 | Na 7 | 0.0053 0.0079 −0.0176 | 0.23 | 2.048 | 17 |
| 211 | Na 8 | −0.0200 −0.0000 −0.0001 | 0.66 | 2.925 | 17 |
| 212 | Na 8 | 0.0069 −0.0188 −0.0000 | 0.44 | 1.218 | 14 |
| 213 | Na 8 | 0.0053 0.0079 −0.0176 | 0.42 | 1.476 | 17 |
| 214 | Na 9 | −0.0200 −0.0000 −0.0001 | 0.50 | 1.768 | 17 |
| 215 | Na 9 | 0.0069 −0.0188 −0.0000 | 0.42 | 2.379 | 17 |
| 216 | Na 9 | 0.0053 0.0079 −0.0176 | 0.30 | 1.854 | 17 |
| 217 | Ca 10 | −0.0200 −0.0000 −0.0001 | 0.96 | 4.990 | 17 |
| 218 | Ca 10 | 0.0069 −0.0188 −0.0000 | 1.03 | 5.227 | 17 |
| 219 | Ca 10 | 0.0053 0.0079 −0.0176 | 1.11 | 5.066 | 17 |
| 220 | Cu 11 | −0.0200 −0.0000 −0.0001 | 0.64 | 3.763 | 17 |
| 221 | Cu 11 | 0.0069 −0.0188 −0.0000 | 0.86 | 3.839 | 17 |
| 222 | Cu 11 | 0.0053 0.0079 −0.0176 | 0.48 | 2.015 | 17 |
| 223 | Cu 12 | −0.0200 −0.0000 −0.0001 | 0.46 | 2.805 | 14 |
| 224 | Cu 12 | 0.0069 −0.0188 −0.0000 | 1.04 | 5.083 | 14 |
| 225 | Cu 12 | 0.0053 0.0079 −0.0176 | 0.33 | 1.773 | 17 |
| 226 | Cu 13 | −0.0200 −0.0000 −0.0001 | 0.40 | 2.284 | 15 |
| 227 | Cu 13 | 0.0069 −0.0188 −0.0000 | 0.92 | 4.927 | 16 |
| 228 | Cu 13 | 0.0053 0.0079 −0.0176 | 0.85 | 3.822 | 14 |
| 229 | Cu 14 | −0.0200 −0.0000 −0.0001 | 0.48 | 2.038 | 15 |
| 230 | Cu 14 | 0.0069 −0.0188 −0.0000 | 0.64 | 2.948 | 17 |
| 231 | Cu 14 | 0.0053 0.0079 −0.0176 | 0.21 | 1.631 | 14 |
| 232 | Cu 15 | −0.0200 −0.0000 −0.0001 | 0.53 | 2.334 | 17 |
| 233 | Cu 15 | 0.0069 −0.0188 −0.0000 | 0.41 | 2.170 | 17 |
| 234 | Cu 15 | 0.0053 0.0079 −0.0176 | 0.88 | 4.309 | 17 |
| 235 | Cu 16 | −0.0200 −0.0000 −0.0001 | 0.74 | 3.430 | 17 |
| 236 | Cu 16 | 0.0069 −0.0188 −0.0000 | 1.02 | 5.572 | 17 |
| 237 | Cu 16 | 0.0053 0.0079 −0.0176 | 0.18 | 0.859 | 17 |
| 238 | Cu 17 | −0.0200 −0.0000 −0.0001 | 0.71 | 3.303 | 17 |
| 239 | Cu 17 | 0.0069 −0.0188 −0.0000 | 0.86 | 3.362 | 17 |
| 240 | Cu 17 | 0.0053 0.0079 −0.0176 | 0.88 | 4.038 | 15 |
| 241 | Cu 18 | −0.0200 −0.0000 −0.0001 | 0.41 | 3.677 | 17 |
| 242 | Cu 18 | 0.0069 −0.0188 −0.0000 | 0.46 | 2.641 | 17 |
| 243 | Cu 18 | 0.0053 0.0079 −0.0176 | 1.27 | 3.955 | 17 |
| 244 | Cu 19 | −0.0200 −0.0000 −0.0001 | 0.56 | 3.331 | 17 |
| 245 | Cu 19 | 0.0069 −0.0188 −0.0000 | 0.66 | 2.699 | 17 |
| 246 | Cu 19 | 0.0053 0.0079 −0.0176 | 0.38 | 1.443 | 17 |
| 247 | Br 20 | −0.0200 −0.0000 −0.0001 | 0.88 | 4.116 | 15 |
| 248 | Br 20 | 0.0069 −0.0188 −0.0000 | 0.42 | 1.944 | 17 |
| 249 | Br 20 | 0.0053 0.0079 −0.0176 | 0.79 | 3.229 | 14 |
| 250 | Br 21 | −0.0200 −0.0000 −0.0001 | 1.45 | 6.928 | 14 |
| 251 | Br 21 | 0.0069 −0.0188 −0.0000 | 0.54 | 2.856 | 14 |
| 252 | Br 21 | 0.0053 0.0079 −0.0176 | 0.80 | 4.144 | 17 |
| 253 | Br 22 | −0.0200 −0.0000 −0.0001 | 0.68 | 2.974 | 17 |
| 254 | Br 22 | 0.0069 −0.0188 −0.0000 | 1.32 | 6.498 | 15 |
| 255 | Br 22 | 0.0053 0.0079 −0.0176 | 1.13 | 5.852 | 17 |
| 256 | Br 23 | −0.0200 −0.0000 −0.0001 | 0.63 | 3.072 | 15 |
| 257 | Br 23 | 0.0069 −0.0188 −0.0000 | 0.06 | 0.856 | 17 |
| 258 | Br 23 | 0.0053 0.0079 −0.0176 | 1.29 | 7.233 | 15 |
| 259 | Br 24 | −0.0200 −0.0000 −0.0001 | 1.37 | 6.181 | 17 |
| 260 | Br 24 | 0.0069 −0.0188 −0.0000 | 0.76 | 4.037 | 17 |
| 261 | Br 24 | 0.0053 0.0079 −0.0176 | 0.21 | 2.673 | 17 |
| 262 | Br 25 | −0.0200 −0.0000 −0.0001 | 1.33 | 5.989 | 17 |
| 263 | Br 25 | 0.0069 −0.0188 −0.0000 | 0.60 | 2.301 | 17 |
| 264 | Br 25 | 0.0053 0.0079 −0.0176 | 0.41 | 2.721 | 17 |
| 265 | Br 26 | −0.0200 −0.0000 −0.0001 | 0.89 | 4.537 | 17 |
| 266 | Br 26 | 0.0069 −0.0188 −0.0000 | 0.77 | 3.439 | 14 |
| 267 | Br 26 | 0.0053 0.0079 −0.0176 | 1.12 | 5.384 | 17 |
| 268 | Br 27 | −0.0200 −0.0000 −0.0001 | 0.32 | 2.046 | 15 |
| 269 | Br 27 | 0.0069 −0.0188 −0.0000 | 0.04 | 0.864 | 17 |
| 270 | Br 27 | 0.0053 0.0079 −0.0176 | 1.62 | 8.245 | 17 |
| 271 | Br 28 | −0.0200 −0.0000 −0.0001 | 0.68 | 3.791 | 17 |
| 272 | Br 28 | 0.0069 −0.0188 −0.0000 | 0.73 | 4.109 | 17 |
| 273 | Br 28 | 0.0053 0.0079 −0.0176 | 1.21 | 5.310 | 17 |
| 274 | Br 29 | −0.0200 −0.0000 −0.0001 | 1.23 | 6.198 | 17 |
| 275 | Br 29 | 0.0069 −0.0188 −0.0000 | 0.58 | 2.865 | 17 |
| 276 | Br 29 | 0.0053 0.0079 −0.0176 | 0.77 | 3.849 | 17 |
| 277 | Br 30 | −0.0200 −0.0000 −0.0001 | 0.96 | 4.885 | 17 |
| 278 | Br 30 | 0.0069 −0.0188 −0.0000 | 1.29 | 6.115 | 17 |
| 279 | Br 30 | 0.0053 0.0079 −0.0176 | 0.80 | 3.885 | 17 |
| 280 | Br 31 | −0.0200 −0.0000 −0.0001 | 0.56 | 2.739 | 17 |
| 281 | Br 31 | 0.0069 −0.0188 −0.0000 | −0.02 | 0.696 | 14 |
| 282 | Br 31 | 0.0053 0.0079 −0.0176 | 1.80 | 7.735 | 17 |
| 283 | Br 32 | −0.0200 −0.0000 −0.0001 | 1.57 | 7.973 | 17 |
| 284 | Br 32 | 0.0069 −0.0188 −0.0000 | 1.05 | 5.221 | 17 |
| 285 | Br 32 | 0.0053 0.0079 −0.0176 | 0.78 | 3.629 | 17 |
| 286 | Br 33 | −0.0200 −0.0000 −0.0001 | 0.80 | 3.859 | 15 |
| 287 | Br 33 | 0.0069 −0.0188 −0.0000 | 0.81 | 3.263 | 14 |
| 288 | Br 33 | 0.0053 0.0079 −0.0176 | 0.94 | 5.581 | 17 |
| 289 | Br 34 | −0.0200 −0.0000 −0.0001 | 0.79 | 3.479 | 17 |
| 290 | Br 34 | 0.0069 −0.0188 −0.0000 | 0.44 | 0.720 | 15 |
| 291 | Br 34 | 0.0053 0.0079 −0.0176 | 1.11 | 6.911 | 17 |
| 292 | Br 35 | −0.0200 −0.0000 −0.0001 | 1.04 | 5.362 | 17 |
| 293 | Br 35 | 0.0069 −0.0188 −0.0000 | 0.98 | 5.726 | 17 |
| 294 | Br 35 | 0.0053 0.0079 −0.0176 | 0.15 | 2.294 | 14 |
| 295 | Br 36 | −0.0200 −0.0000 −0.0001 | 1.23 | 6.296 | 17 |
| 296 | Br 36 | 0.0069 −0.0188 −0.0000 | 0.97 | 5.395 | 14 |
| 297 | Br 36 | 0.0053 0.0079 −0.0176 | 0.80 | 3.777 | 17 |
| 298 | Br 37 | −0.0200 −0.0000 −0.0001 | 0.74 | 3.700 | 14 |
| 299 | Br 37 | 0.0069 −0.0188 −0.0000 | 0.59 | 2.701 | 17 |
| 300 | Br 37 | 0.0053 0.0079 −0.0176 | 0.92 | 4.394 | 15 |
| 301 | Br 38 | −0.0200 −0.0000 −0.0001 | 0.70 | 3.043 | 15 |
| 302 | Br 38 | 0.0069 −0.0188 −0.0000 | 0.31 | 0.862 | 17 |
| 303 | Br 38 | 0.0053 0.0079 −0.0176 | 1.33 | 6.644 | 17 |
| 304 | Br 39 | −0.0200 −0.0000 −0.0001 | 0.72 | 4.639 | 17 |
| 305 | Br 39 | 0.0069 −0.0188 −0.0000 | 1.44 | 6.247 | 17 |
| 306 | Br 39 | 0.0053 0.0079 −0.0176 | 0.30 | 2.263 | 15 |
| 307 | Br 40 | −0.0200 −0.0000 −0.0001 | 1.14 | 6.549 | 17 |
| 308 | Br 40 | 0.0069 −0.0188 −0.0000 | 0.41 | 2.082 | 14 |
| 309 | Br 40 | 0.0053 0.0079 −0.0176 | 0.48 | 2.227 | 17 |
| 310 | Br 41 | −0.0200 −0.0000 −0.0001 | 1.05 | 5.634 | 15 |
| 311 | Br 41 | 0.0069 −0.0188 −0.0000 | 0.69 | 2.808 | 14 |
| 312 | Br 41 | 0.0053 0.0079 −0.0176 | 0.92 | 4.221 | 17 |
| 313 | Br 42 | −0.0200 −0.0000 −0.0001 | 0.60 | 2.568 | 17 |
| 314 | Br 42 | 0.0069 −0.0188 −0.0000 | 0.19 | 0.824 | 17 |
| 315 | Br 42 | 0.0053 0.0079 −0.0176 | 1.59 | 7.536 | 15 |
| 316 | Br 43 | −0.0200 −0.0000 −0.0001 | 0.92 | 3.992 | 15 |
| 317 | Br 43 | 0.0069 −0.0188 −0.0000 | 0.62 | 5.533 | 15 |
| 318 | Br 43 | 0.0053 0.0079 −0.0176 | 0.61 | 2.508 | 15 |
| 319 | Br 44 | −0.0200 −0.0000 −0.0001 | 0.57 | 3.372 | 17 |
| 320 | Br 44 | 0.0069 −0.0188 −0.0000 | 0.50 | 2.690 | 15 |
| 321 | Br 44 | 0.0053 0.0079 −0.0176 | 0.52 | 2.638 | 14 |
| 322 | Br 45 | −0.0200 −0.0000 −0.0001 | 0.75 | 4.529 | 17 |
| 323 | Br 45 | 0.0069 −0.0188 −0.0000 | 0.67 | 3.063 | 17 |
| 324 | Br 45 | 0.0053 0.0079 −0.0176 | 0.51 | 2.637 | 17 |
| 325 | Br 46 | −0.0200 −0.0000 −0.0001 | 0.46 | 2.310 | 17 |
| 326 | Br 46 | 0.0069 −0.0188 −0.0000 | 0.86 | 3.415 | 14 |
| 327 | Br 46 | 0.0053 0.0079 −0.0176 | 0.74 | 3.665 | 17 |
| 328 | Br 47 | −0.0200 −0.0000 −0.0001 | 0.79 | 3.536 | 17 |
| 329 | Br 47 | 0.0069 −0.0188 −0.0000 | 0.92 | 5.003 | 17 |
| 330 | Br 47 | 0.0053 0.0079 −0.0176 | 0.80 | 3.977 | 15 |
| 331 | Br 48 | −0.0200 −0.0000 −0.0001 | 0.19 | 1.234 | 15 |
| 332 | Br 48 | 0.0069 −0.0188 −0.0000 | 0.68 | 3.527 | 17 |
| 333 | Br 48 | 0.0053 0.0079 −0.0176 | 0.66 | 3.347 | 17 |
| 334 | Br 49 | −0.0200 −0.0000 −0.0001 | 0.73 | 3.803 | 15 |
| 335 | Br 49 | 0.0069 −0.0188 −0.0000 | 0.70 | 3.424 | 15 |
| 336 | Br 49 | 0.0053 0.0079 −0.0176 | 0.50 | 2.757 | 17 |
| 337 | Br 50 | −0.0200 −0.0000 −0.0001 | 0.49 | 2.360 | 15 |
| 338 | Br 50 | 0.0069 −0.0188 −0.0000 | 1.08 | 4.718 | 17 |
| 339 | Br 50 | 0.0053 0.0079 −0.0176 | 0.82 | 3.867 | 17 |
| 340 | Br 51 | −0.0200 −0.0000 −0.0001 | 0.82 | 4.073 | 17 |
| 341 | Br 51 | 0.0069 −0.0188 −0.0000 | 0.63 | 3.451 | 17 |
| 342 | Br 51 | 0.0053 0.0079 −0.0176 | 1.35 | 6.202 | 17 |
| 343 | Br 52 | −0.0200 −0.0000 −0.0001 | 0.21 | 1.136 | 14 |
| 344 | Br 52 | 0.0069 −0.0188 −0.0000 | 0.67 | 3.601 | 15 |
| 345 | Br 52 | 0.0053 0.0079 −0.0176 | 0.58 | 2.752 | 15 |
| 346 | Br 53 | −0.0200 −0.0000 −0.0001 | 1.13 | 5.422 | 15 |
| 347 | Br 53 | 0.0069 −0.0188 −0.0000 | 0.51 | 2.085 | 15 |
| 348 | Br 53 | 0.0053 0.0079 −0.0176 | 1.08 | 5.073 | 15 |
| 349 | Br 54 | −0.0200 −0.0000 −0.0001 | 0.60 | 2.988 | 15 |
| 350 | Br 54 | 0.0069 −0.0188 −0.0000 | 0.58 | 3.927 | 17 |
| 351 | Br 54 | 0.0053 0.0079 −0.0176 | 1.04 | 4.795 | 17 |
| 352 | Br 55 | −0.0200 −0.0000 −0.0001 | 1.01 | 5.030 | 17 |
| 353 | Br 55 | 0.0069 −0.0188 −0.0000 | 1.32 | 5.582 | 17 |
| 354 | Br 55 | 0.0053 0.0079 −0.0176 | 0.80 | 5.169 | 15 |
| 355 | Pd 56 | −0.0200 −0.0000 −0.0001 | 2.58 | 12.708 | 17 |
| 356 | Pd 56 | 0.0069 −0.0188 −0.0000 | 1.29 | 6.894 | 17 |
| 357 | Pd 56 | 0.0053 0.0079 −0.0176 | 2.61 | 12.978 | 17 |
| 358 | Pd 57 | −0.0200 −0.0000 −0.0001 | 2.46 | 12.283 | 14 |
| 359 | Pd 57 | 0.0069 −0.0188 −0.0000 | 1.43 | 7.210 | 17 |
| 360 | Pd 57 | 0.0053 0.0079 −0.0176 | 2.61 | 12.975 | 17 |
| 361 | Hg 58 | −0.0200 −0.0000 −0.0001 | 1.24 | 5.674 | 17 |
| 362 | Hg 58 | 0.0069 −0.0188 −0.0000 | 0.43 | 2.670 | 17 |
| 363 | Hg 58 | 0.0053 0.0079 −0.0176 | 1.16 | 5.579 | 17 |
| 364 | Hg 59 | −0.0200 −0.0000 −0.0001 | 2.31 | 11.763 | 17 |
| 365 | Hg 59 | 0.0069 −0.0188 −0.0000 | 0.20 | 1.269 | 14 |
| 366 | Hg 59 | 0.0053 0.0079 −0.0176 | 0.83 | 4.055 | 17 |
| 367 | Hg 60 | −0.0200 −0.0000 −0.0001 | 0.27 | 1.733 | 17 |
| 368 | Hg 60 | 0.0069 −0.0188 −0.0000 | 0.19 | 1.187 | 14 |
| 369 | Hg 60 | 0.0053 0.0079 −0.0176 | 2.27 | 11.251 | 15 |
| 370 | Hg 61 | −0.0200 −0.0000 −0.0001 | 0.23 | 1.623 | 17 |
| 371 | Hg 61 | 0.0069 −0.0188 −0.0000 | 0.30 | 1.412 | 17 |
| 372 | Hg 61 | 0.0053 0.0079 −0.0176 | 2.77 | 14.078 | 17 |
| 373 | Hg 62 | −0.0200 −0.0000 −0.0001 | 0.27 | 1.515 | 17 |
| 374 | Hg 62 | 0.0069 −0.0188 −0.0000 | 0.34 | 1.919 | 15 |
| 375 | Hg 62 | 0.0053 0.0079 −0.0176 | 2.07 | 10.139 | 17 |
| 377 | Hg 63 | 0.0069 −0.0188 −0.0000 | 0.53 | 2.605 | 17 |
| 378 | Hg 63 | 0.0053 0.0079 −0.0176 | 0.28 | 4.268 | 15 |

## The run that the report quotes

```
DAV:  11    -0.996348712142E+03    0.17719E-03   -0.36907E-04  9480   0.115E-01    0.638E-02
DAV:  12    -0.996348608619E+03    0.10352E-03   -0.11609E-04  8025   0.736E-02    0.288E-02
DAV:  13    -0.996348587359E+03    0.21260E-04   -0.77943E-05  8595   0.316E-02    0.175E-02
DAV:  14    -0.996348578447E+03    0.89119E-05   -0.10460E-05  5610   0.189E-02    0.117E-02
DAV:  15    -0.996348572486E+03    0.59606E-05   -0.35702E-06  4545   0.128E-02    0.658E-03
DAV:  16    -0.996348567978E+03    0.45086E-05   -0.37411E-06  4725   0.863E-03    0.281E-03
DAV:  17    -0.996348568127E+03   -0.14945E-06   -0.17289E-06  3630   0.683E-03
   1 F= -.99634857E+03 E0= -.99634857E+03  d E =-.489720E-16
```

```
  FREE ENERGIE OF THE ION-ELECTRON SYSTEM (eV)
  ---------------------------------------------------
  free  energy   TOTEN  =      -996.34856813 eV

  energy  without entropy=     -996.34856813  energy(sigma->0) =     -996.34856813
 POSITION                                       TOTAL-FORCE (eV/Angst)
 -----------------------------------------------------------------------------------
      6.99266     -3.94167     10.60734        -0.003421     -0.014350     -0.004950
      4.23509      3.66514      6.35221        -0.003171     -0.001933      0.003609
     -1.08463      1.89501     10.48428         0.002815      0.002346      0.007169
      2.80782      7.51573      6.39142        -0.002298      0.008361      0.011088
      5.83906     -0.15677      6.46471        -0.006237     -0.005904      0.003698
      4.33266      3.66142     10.61910        -0.000768     -0.004693     -0.002771
      5.70573     -0.22285      2.16364         0.008825      0.004921     -0.003965
      0.45729     -1.81865      6.43606         0.000484      0.004560      0.003846
      4.34484      3.71577      2.29328         0.004824     -0.003511     -0.005831
      2.75311      7.46121      2.28545        -0.001266     -0.002403      0.001684
      8.45492      5.39561      0.24732        -0.004625      0.003009      0.004055
     -3.17215      5.38612      8.68048        -0.003518      0.000790     -0.002857
      2.42202     -2.88388     10.92200        -0.002240     -0.004472      0.002988
      2.74787      0.89145      4.13186         0.002541      0.004205     -0.002947
     -1.85590      7.96808      2.59092         0.002785     -0.000538      0.000800
      0.08517      3.76611      5.77440         0.001442     -0.003697     -0.002564
     -0.36174      4.20366      2.08901         0.000974      0.010337      0.010350
      1.05159      0.26157      2.14976        -0.017871     -0.010246      0.016757
     -4.20929      2.66656     11.71288        -0.005754      0.004650      0.005732
      7.44360     11.23379      0.21125         0.004531      0.003516      0.012945
      6.07913     -2.20316      8.52177         0.004556      0.002487      0.000903
      0.31775      6.03746      6.44308         0.002392      0.003377      0.000467
      5.53671      8.48065      6.63078         0.000219     -0.005118     -0.007813
     10.11549      3.64489      0.29111         0.007189      0.001034     -0.015702
      4.75651      1.70487      8.51424         0.008772      0.008802     -0.000806
      3.26564     -1.50695      6.61487         0.000434      0.005027      0.003746
      8.49782      0.88862      6.63985        -0.013591     -0.001573      0.165221
     -2.63760      7.65439      0.31805        -0.003340     -0.006968      0.005024
      3.23480      5.48394      8.45525         0.000530      0.000341      0.001055
      1.76205      2.10631      5.96321        -0.001650      0.001415      0.003627
     -4.90110      4.67350      6.94693         0.000520     -0.009014      0.012117
     -1.44455      3.78278      8.32672        -0.002834      0.000137      0.000258
     -3.21834      7.48581      4.47816         0.001134      0.008484     -0.004822
      7.08313      4.60683      2.16851         0.007121      0.019129     -0.005565
      0.09313      6.47748      2.75193        -0.000235     -0.008288     -0.020957
      1.34914     -3.73542      8.65121        -0.002345     -0.005988     -0.000567
     -0.44410     -0.37364      4.04001        -0.003841      0.002830      0.003635
      5.48743      8.25468      1.67832         0.004918      0.008562      0.005028
      3.00410     -1.09757      2.74283        -0.011675      0.005953     -0.007940
     -0.03930     -0.06791      8.62271        -0.010348     -0.003556     -0.002061
     -1.63674      3.46605      4.14498        -0.007912      0.001016      0.006114
      8.34481      0.70199      1.74038         0.027850      0.006118      0.160616
      1.56444      2.68170      2.32069         0.006129     -0.023928     -0.001590
      5.12253      1.73764      4.30900        -0.002577     -0.003917     -0.000414
      3.25361      5.50762      0.21803        -0.007876      0.000411     -0.003656
     -2.23725     -2.91486     10.36673         0.002969      0.011169      0.003127
      2.89468     -0.57825     11.16044         0.003636     -0.001541     -0.001257
      3.81542      5.69107      4.30645        -0.002884      0.000531     -0.002966
      1.61584      9.10509      0.24279        -0.001948     -0.000120     -0.002838
     -3.73956      0.84811     10.19049        -0.002089      0.006629      0.002097
      1.44280      3.21675     10.36467         0.001720     -0.003036      0.004819
      2.44183      9.47627      4.27968        -0.000416     -0.002170      0.002653
      4.78042      1.73687      0.24157         0.000837      0.005976      0.004904
     -4.81783      4.75001     10.43700         0.001857     -0.009743     -0.000836
      4.18330     -4.49984     10.49971        -0.001904      0.010388     -0.008585
      3.74219     -3.02261      8.52805         0.001102     -0.004371      0.001490
      0.87840      4.65454      8.41990         0.001259     -0.001296     -0.000247
     -3.02039     -0.86236     12.13036         0.003580     -0.007024      0.004908
      2.36759      0.74649      8.65028        -0.002049     -0.003188     -0.000894
      5.91634      8.47952      4.13348        -0.000988     -0.003126     -0.004456
      8.69697      0.77732      4.19895        -0.002629     -0.002398     -0.328783
      7.78071      4.80969      4.60658         0.002310     -0.004110     -0.002864
     -1.44593     -4.75428     12.23473         0.014047      0.005710     -0.025027
 -----------------------------------------------------------------------------------
    total drift:                               -0.010872     -0.000171      0.009563
```

## Frequencies at the wave vectors that the supercell holds, in THz

Further known sources of error: the phonons' missing dipole–dipole term; the form of the fit or interpolation.
